# The study of a defect in HSE06 for F1-1: Au5I4Cl

Its self-consistent runs, the preliminary ones and those for corrections included. Energies and band edges depend on the cutoff and k-points, and different programs and functionals share no zero. A gap that is reported also takes in k-points off these meshes
| Program | Functional | Cutoff (eV) | Cell | Å³/atom | k-points | Energy (eV) | Band edges on its mesh (eV) | Pressure (GPa) | Largest force (eV/Å) |
| --- | --- | --- | --- | --- | --- | --- | --- | --- | --- |
| Our DFT code | r2scan+rvv10 | 500 | Au20I16Cl4 | 31.062 | 7 | −387958.84868 | 8.0678 9.8511 | −0.167 | 0.0329 |
| Our DFT code | r2scan+rvv10 | 500 | Au20I16Cl4 | 30.703 | 7 | −387958.86598 | 8.2531 9.9519 | 0.000 | 0.0005 |
| Our DFT code | r2scan+rvv10 | 500 | Au20I16Cl4 | 30.703 | 20 | −387958.86478 | 8.2529 9.9282 | 0.001 | 0.0013 |
| Our DFT code | r2scan (the frozen core as stored) | 500 | Au20I16Cl4 | 30.703 | 7 | −388057.62475 | 8.2704 9.9909 | 1.123 | 0.0101 |
| Our DFT code | r2scan (the frozen core as stored) | 500 | Au20I16Cl4 | 30.703 | 20 | −388057.62360 | 8.2702 9.9659 | 1.124 | 0.0100 |
| Our DFT code | r2scan (the frozen core as stored) | 500 | Au20I16Cl4 | 30.703 | 20 | −388057.62360 | 8.2702 9.9659 |  |  |
| Our DFT code | hse06 (the frozen core as stored) | 500 | Au20I16Cl4 | 30.703 | 3 | −387651.18762 | 7.9068 10.1703 |  |  |
| Our DFT code | r2scan (the frozen core as stored) | 500 | Au20I16Cl4 | 30.703 | 10 | −388057.62359 | 8.2702 9.9660 | 1.124 | 0.0101 |
| VASP | r2scan | 330 | Au20I16Cl4 | 30.703 | 10 | −1434.14103 |  | 0.768 | 0.0431 |
| VASP | r2scan+rvv10 | 330 | Au20I16Cl4 | 30.703 | 10 | −1423.99962 |  | −0.106 | 0.0086 |
| Our DFT code | r2scan | 500 | Au20I16Cl4 | 30.703 | 7 | −388057.62314 | 8.2708 9.9932 | 1.136 | 0.0061 |
| Our DFT code | r2scan | 500 | Au20I16Cl4 | 30.703 | 20 | −388057.62200 | 8.2706 9.9683 | 1.137 | 0.0059 |
| Our DFT code | r2scan | 500 | Au20I16Cl4 | 30.703 | 7 | −388057.62314 | 8.2708 9.9932 |  |  |
| Our DFT code | r2scan | 500 | Au20I16Cl4 | 30.703 | 10 | −388057.62199 | 8.2706 9.9683 |  |  |

Its other runs
| Program | Run | Functional | Cutoff or basis | Atoms | k-mesh | Charge | Energy (eV) | Levels round the gap (eV) |
| --- | --- | --- | --- | --- | --- | --- | --- | --- |
| VASP | supercell | pbesol | 300 eV | 80 | one point |  | −231.23266 | 3.621 3.710 5.443 5.519 |
| VASP | supercell | pbesol | 300 eV | 79 | one point | -1 | −223.25574 | 3.518 3.647 5.296 5.398 |
| VASP | supercell | pbesol | 300 eV | 79 | one point | -1 | −223.27545 | 3.619 3.680 5.307 5.392 |
| VASP | supercell | pbesol | 300 eV | 79 | one point | -1 | −223.19815 | 3.546 3.655 5.303 5.374 |
| VASP | supercell | pbesol | 300 eV | 79 | one point | -1 | −223.25249 | 3.571 3.607 5.346 5.371 |
| VASP | supercell | pbesol | 300 eV | 79 | one point | -1 | −223.29598 | 3.589 3.639 5.345 5.383 |
| VASP | supercell | pbesol | 300 eV | 79 | one point | -1 | −223.32559 | 3.596 3.646 5.340 5.373 |
| VASP | supercell | pbesol | 300 eV | 79 | one point | -1 | −223.39435 | 3.575 3.649 5.317 5.375 |
| VASP | supercell | pbesol | 300 eV | 79 | one point | -1 | −223.36393 | 3.586 3.625 5.349 5.388 |
| VASP | supercell | pbesol | 300 eV | 79 | one point | -1 | −223.29237 | 3.596 3.629 5.347 5.382 |
| VASP | supercell | pbesol | 300 eV | 79 | one point | +1 | −230.58222 | 3.443 3.496 3.572 5.325 |
| VASP | supercell | pbesol | 300 eV | 79 | one point | +1 | −230.58266 | 3.443 3.496 3.571 5.324 |
| VASP | supercell | pbesol | 300 eV | 79 | one point |  | −227.01187 | 3.509 3.575 5.315 5.396; 3.467 3.527 3.599 5.324 |
| VASP | supercell | pbesol | 300 eV | 79 | one point |  | −227.00803 | 3.508 3.576 5.314 5.395; 3.467 3.526 3.599 5.323 |
| VASP | supercell | r2scan+rvv10 | 330 eV | 80 | one point |  | −2848.00762 | 3.463 3.552 5.517 5.588 |
| VASP | supercell | r2scan+rvv10 | 330 eV | 79 | one point | -1 | −2793.79996 | 3.411 3.492 5.406 5.465 |
| VASP | supercell | r2scan+rvv10 | 330 eV | 79 | one point |  | −2797.26464 | 3.339 3.403 5.384 5.469; 3.317 3.373 3.447 5.397 |
| VASP | supercell distorted for a carrier | pbesol | 300 eV | 79 | one point | -1 | −223.37064 | 3.582 3.671 5.342 5.383 |
| VASP | supercell distorted for a carrier | pbesol | 300 eV | 79 | one point | -1 | −223.37511 | 3.578 3.679 5.335 5.380 |
| VASP | supercell distorted for a carrier | pbesol | 300 eV | 79 | one point | -1 | −223.36880 | 3.583 3.685 5.334 5.376 |
| VASP | supercell | hse06 | 330 eV | 79 | one point |  | −230.49152 | 2.908 3.012 5.667 5.754; 2.923 3.005 3.175 5.683 |
| VASP | supercell | hse06 | 330 eV | 79 | one point | -1 | −227.37420 | 2.989 3.079 5.693 5.732 |
| VASP | supercell | hse06 | 330 eV | 80 | one point |  | −234.48155 | 3.050 3.159 5.808 5.880 |
